# A pull to the peak of the stress for F2-1: YScAl16Hg2O28

Its self-consistent runs, the preliminary ones and those for corrections included. Energies and band edges depend on the cutoff and k-points, and different programs and functionals share no zero. A gap that is reported also takes in k-points off these meshes
| Program | Functional | Cutoff (eV) | Cell | Å³/atom | k-points | Energy (eV) | Band edges on its mesh (eV) | Pressure (GPa) | Largest force (eV/Å) |
| --- | --- | --- | --- | --- | --- | --- | --- | --- | --- |
| Our DFT code | r2scan+rvv10 | 500 | Y1Hg2Sc1Al16O28 | 10.439 | 14 | −58275.98653 | 7.5937 10.6491 | −0.003 | 0.0066 |
| Our DFT code | r2scan+rvv10 | 500 | Y1Hg2Sc1Al16O28 | 10.439 | 38 | −58275.98653 | 7.6028 10.5380 | −0.003 | 0.0064 |
| Our DFT code | r2scan+rvv10 | 500 | Y1Hg2Sc1Al16O28 | 10.485 | 19 | −58275.94150 | 7.5317 10.5241 | −0.920 | 0.0021 |
| Our DFT code | r2scan+rvv10 | 500 | Y1Hg2Sc1Al16O28 | 10.590 | 19 | −58275.88994 | 7.4110 10.3638 | −2.614 | 0.0011 |
| Our DFT code | r2scan+rvv10 | 500 | Y1Hg2Sc1Al16O28 | 10.590 | 19 | −58275.90976 | 7.3438 10.3840 | −2.229 | 0.0013 |
| Our DFT code | r2scan+rvv10 | 500 | Y1Hg2Sc1Al16O28 | 10.484 | 19 | −58275.92174 | 7.5203 10.4728 | −0.901 | 0.0011 |
| Our DFT code | r2scan+rvv10 | 500 | Y1Hg2Sc1Al16O28 | 10.484 | 19 | −58275.93105 | 7.5445 10.5495 | −0.899 | 0.0007 |
| Our DFT code | r2scan+rvv10 | 500 | Y1Hg2Sc1Al16O28 | 10.484 | 19 | −58275.91004 | 7.5397 10.5056 | −0.886 | 0.0021 |
| Our DFT code | r2scan+rvv10 | 500 | Y1Hg2Sc1Al16O28 | 10.489 | 19 | −58275.94244 | 7.5217 10.5285 | −0.940 | 0.0011 |
| Our DFT code | r2scan+rvv10 | 500 | Y1Hg2Sc1Al16O28 | 10.632 | 19 | −58275.31050 | 7.3221 10.3874 | −3.442 | 0.0019 |
| Our DFT code | r2scan+rvv10 | 500 | Y1Hg2Sc1Al16O28 | 10.638 | 19 | −58275.31074 | 7.3184 10.3782 | −3.544 | 0.0013 |
| Our DFT code | r2scan+rvv10 | 500 | Y1Hg2Sc1Al16O28 | 10.823 | 19 | −58273.66759 | 7.1315 10.0709 | −4.727 | 0.0068 |
| Our DFT code | r2scan+rvv10 | 500 | Y1Hg2Sc1Al16O28 | 10.858 | 19 | −58273.68836 | 7.0586 10.0323 | −4.877 | 0.0026 |
| Our DFT code | r2scan+rvv10 | 500 | Y1Hg2Sc1Al16O28 | 11.063 | 19 | −58272.07250 | 6.7828 10.0385 | −2.466 | 0.0069 |
| Our DFT code | r2scan+rvv10 | 500 | Y1Hg2Sc1Al16O28 | 11.175 | 19 | −58272.30429 | 6.5475 9.8140 | −3.311 | 0.0050 |
| Our DFT code | r2scan+rvv10 | 500 | Y1Hg2Sc1Al16O28 | 11.205 | 19 | −58272.32633 | 6.4868 9.7845 | −3.451 | 0.0072 |
| Our DFT code | r2scan+rvv10 | 500 | Y1Hg2Sc1Al16O28 | 11.203 | 19 | −58272.32670 | 6.4894 9.7882 | −3.416 | 0.0071 |
| Our DFT code | r2scan+rvv10 | 500 | Y1Hg2Sc1Al16O28 | 10.750 | 19 | −58274.53702 | 7.1731 10.2038 | −4.676 | 0.0090 |
| Our DFT code | r2scan+rvv10 | 500 | Y1Hg2Sc1Al16O28 | 10.746 | 19 | −58274.53950 | 7.1858 10.2233 | −4.557 | 0.0042 |
| Our DFT code | r2scan+rvv10 | 500 | Y1Hg2Sc1Al16O28 | 10.963 | 19 | −58272.77849 | 6.9653 9.8216 | −4.942 | 0.0083 |
| Our DFT code | r2scan+rvv10 | 500 | Y1Hg2Sc1Al16O28 | 10.970 | 19 | −58272.82413 | 6.8768 9.9337 | −3.145 | 0.0093 |
| Our DFT code | r2scan+rvv10 | 500 | Y1Hg2Sc1Al16O28 | 11.021 | 19 | −58272.77290 | 6.7337 9.7898 | −2.993 | 0.0075 |
| Our DFT code | r2scan+rvv10 | 500 | Y1Hg2Sc1Al16O28 | 10.997 | 19 | −58272.86193 | 6.8002 9.9146 | −2.953 | 0.0046 |
| Our DFT code | r2scan+rvv10 | 500 | Y1Hg2Sc1Al16O28 | 11.008 | 19 | −58272.87447 | 6.7792 9.9193 | −2.954 | 0.0072 |
| Our DFT code | r2scan+rvv10 | 500 | Y1Hg2Sc1Al16O28 | 11.073 | 19 | −58272.90463 | 6.6568 9.9158 | −3.088 | 0.0057 |
| Our DFT code | r2scan+rvv10 | 500 | Y1Hg2Sc1Al16O28 | 11.079 | 19 | −58272.90512 | 6.6454 9.9042 | −3.117 | 0.0045 |
| Our DFT code | r2scan+rvv10 | 500 | Y1Hg2Sc1Al16O28 | 10.803 | 19 | −58274.12539 | 7.1187 10.1371 | −4.630 | 0.0022 |
| Our DFT code | r2scan+rvv10 | 500 | Y1Hg2Sc1Al16O28 | 10.809 | 19 | −58274.12663 | 7.1071 10.1359 | −4.662 | 0.0058 |
| Our DFT code | r2scan+rvv10 | 500 | Y1Hg2Sc1Al16O28 | 10.913 | 19 | −58273.23780 | 7.0092 9.9207 | −4.947 | 0.0057 |
| Our DFT code | r2scan+rvv10 | 500 | Y1Hg2Sc1Al16O28 | 10.917 | 19 | −58273.24042 | 7.0000 9.8794 | −4.952 | 0.0042 |
